# A search under pressure: Zr2Ti2Mn3Fe2Sn3F44

DFT here is VASP in r²SCAN+rVV10.

SnF4 at 10 GPa, as DFT relaxed it:
P21/c; a 4.651, b 8.474, c 6.387, α 90.0, β 126.0, γ 90.0
Sn 4e 0.862 0.690 0.967
F 4e 0.330 0.810 0.253
F 4e 0.723 0.873 0.105
F 4e 0.716 0.050 0.419
F 4e 0.926 0.878 0.799
Sn has 8 F at 2.00–2.11 Å.

VASP's OSZICAR for SnF4 at 10 GPa, and the stress from its OUTCAR, to which the script adds a correction for the finite basis (the Pulay stress):
       N       E                     dE             d eps       ncg     rms          rms(c)
DAV:   1    -0.194687926138E+03   -0.19469E+03   -0.33183E+00 10528   0.477E+01    0.249E+00
DAV:   2    -0.194662075651E+03    0.25850E-01   -0.52293E-01 11408   0.151E+01    0.162E+00
DAV:   3    -0.194664277777E+03   -0.22021E-02   -0.11956E-01 11440   0.736E+00    0.117E+00
DAV:   4    -0.194665072684E+03   -0.79491E-03   -0.29318E-02 11392   0.281E+00    0.926E-01
DAV:   5    -0.194666697473E+03   -0.16248E-02   -0.42158E-03 11112   0.826E-01    0.362E-01
DAV:   6    -0.194665764671E+03    0.93280E-03   -0.77046E-04 10888   0.584E-01    0.110E-01
DAV:   7    -0.194665785027E+03   -0.20356E-04   -0.72094E-05  9192   0.103E-01    0.190E-02
DAV:   8    -0.194665775356E+03    0.96708E-05   -0.38858E-06  4576   0.849E-02    0.149E-02
DAV:   9    -0.194665780168E+03   -0.48116E-05   -0.48867E-06  4576   0.622E-02
   1 F= -.19466578E+03 E0= -.19466578E+03  d E =-.803110E-25
  in kB      95.05423    94.85129    94.99145     0.00000     0.00000    -0.01783
  external pressure =       94.97 kB  Pullay stress =        0.00 kB

FeF3 at 10 GPa, as DFT relaxed it:
R-3c; a 4.638, b 4.638, c 13.306, α 90.0, β 90.0, γ 120.0
Fe 6b 0.333 0.667 0.167
F 18e 0.671 0.000 0.250
Fe has 6 F at 1.91 Å.

VASP's OSZICAR for FeF3 at 10 GPa, and the stress from its OUTCAR, to which the script adds a correction for the finite basis (the Pulay stress):
       N       E                     dE             d eps       ncg     rms          rms(c)
DAV:   1     0.171034650990E+04    0.17103E+04   -0.40191E+04 17784   0.384E+03
DAV:   2     0.255221291155E+03   -0.14551E+04   -0.13600E+04 16880   0.136E+03
DAV:   3    -0.689881903966E+02   -0.32421E+03   -0.30347E+03 21150   0.773E+02
DAV:   4    -0.107358528218E+03   -0.38370E+02   -0.37355E+02 21912   0.260E+02
DAV:   5    -0.110590761314E+03   -0.32322E+01   -0.32064E+01 21872   0.650E+01
DAV:   6    -0.110901895122E+03   -0.31113E+00   -0.30933E+00 21440   0.215E+01    0.269E+01
DAV:   7    -0.724034071003E+02    0.38498E+02   -0.30953E+01 19344   0.177E+02    0.164E+01
DAV:   8    -0.678465478304E+02    0.45569E+01   -0.22408E+01 22000   0.162E+02    0.102E+01
DAV:   9    -0.680102294190E+02   -0.16368E+00   -0.19674E+00 21900   0.283E+01    0.115E+01
DAV:  10    -0.679990119726E+02    0.11217E-01   -0.64182E-02 20552   0.277E+00    0.118E+01
DAV:  11    -0.679373526891E+02    0.61659E-01   -0.12911E-01 21234   0.154E+01    0.130E+01
DAV:  12    -0.662035325767E+02    0.17338E+01   -0.26884E+00 19856   0.265E+01    0.260E+01
DAV:  13    -0.674034099688E+02   -0.11999E+01   -0.18663E+00 21592   0.427E+01    0.110E+01
DAV:  14    -0.675478560903E+02   -0.14445E+00   -0.34283E+00 21552   0.322E+01    0.280E+01
DAV:  15    -0.677357632420E+02   -0.18791E+00   -0.33018E-01 21480   0.101E+01    0.135E+01
DAV:  16    -0.678016206775E+02   -0.65857E-01   -0.29401E-01 21160   0.188E+01    0.335E+00
DAV:  17    -0.678129192679E+02   -0.11299E-01   -0.68700E-02 21528   0.560E+00    0.160E+00
DAV:  18    -0.678133800227E+02   -0.46075E-03   -0.13559E-02 20384   0.199E+00    0.122E+00
DAV:  19    -0.678142115205E+02   -0.83150E-03   -0.45449E-03 20832   0.272E+00    0.230E+00
DAV:  20    -0.678147864593E+02   -0.57494E-03   -0.46621E-03 21384   0.320E+00    0.993E-01
DAV:  21    -0.678152605132E+02   -0.47405E-03   -0.76331E-03 21896   0.270E+00    0.422E-01
DAV:  22    -0.678151203890E+02    0.14012E-03   -0.11342E-03 21184   0.157E+00    0.764E-02
DAV:  23    -0.678151560893E+02   -0.35700E-04   -0.15969E-04 18560   0.337E-01    0.117E-01
DAV:  24    -0.678151954069E+02   -0.39318E-04   -0.37362E-06 10008   0.155E-01    0.115E-01
DAV:  25    -0.678152344996E+02   -0.39093E-04   -0.43000E-05 16416   0.126E-01    0.681E-03
DAV:  26    -0.678152332691E+02    0.12305E-05   -0.38420E-06  9096   0.331E-02
   1 F= -.67815233E+02 E0= -.67815233E+02  d E =-.200122E-85  mag=    10.0000
  in kB      78.74449    78.74449    78.34115    -0.00000    -0.00000    -0.00000
  external pressure =       78.61 kB  Pullay stress =        0.00 kB

MnF3 at 10 GPa, as DFT relaxed it:
C2/c; a 8.124, b 4.546, c 5.337, α 90.0, β 123.3, γ 90.0
Mn 4d 0.750 0.250 0.000
F 8f 0.333 0.431 0.243
F 4e 0.000 0.427 0.250
Mn has 6 F at 1.81–2.01 Å.

VASP's OSZICAR for MnF3 at 10 GPa, and the stress from its OUTCAR, to which the script adds a correction for the finite basis (the Pulay stress):
       N       E                     dE             d eps       ncg     rms          rms(c)
DAV:   1     0.137356570655E+04    0.13736E+04   -0.44942E+04 29418   0.269E+03
DAV:   2     0.724493932496E+02   -0.13011E+04   -0.12179E+04 28230   0.125E+03
DAV:   3    -0.102769876390E+03   -0.17522E+03   -0.16428E+03 35609   0.459E+02
DAV:   4    -0.111396442229E+03   -0.86266E+01   -0.83807E+01 35638   0.116E+02
DAV:   5    -0.111709523981E+03   -0.31308E+00   -0.30572E+00 33192   0.180E+01
DAV:   6    -0.111732116607E+03   -0.22593E-01   -0.22406E-01 35048   0.503E+00    0.225E+01
DAV:   7    -0.745416821857E+02    0.37190E+02   -0.24714E+01 30800   0.115E+02    0.127E+01
DAV:   8    -0.715641095624E+02    0.29776E+01   -0.14631E+01 34304   0.899E+01    0.616E+00
DAV:   9    -0.716462330253E+02   -0.82123E-01   -0.75766E-01 33600   0.226E+01    0.417E+00
DAV:  10    -0.715384381042E+02    0.10779E+00   -0.72621E-01 31032   0.129E+01    0.192E+00
DAV:  11    -0.715700323159E+02   -0.31594E-01   -0.56014E-02 33704   0.606E+00    0.754E-01
DAV:  12    -0.715753085439E+02   -0.52762E-02   -0.14176E-02 32816   0.310E+00    0.271E-01
DAV:  13    -0.715767844135E+02   -0.14759E-02   -0.26025E-03 32544   0.166E+00    0.131E-01
DAV:  14    -0.715772571273E+02   -0.47271E-03   -0.94676E-04 33040   0.116E+00    0.802E-02
DAV:  15    -0.715773000228E+02   -0.42896E-04   -0.16227E-04 34000   0.249E-01    0.388E-02
DAV:  16    -0.715773021787E+02   -0.21559E-05   -0.59289E-05 33424   0.217E-01    0.124E-02
DAV:  17    -0.715772945026E+02    0.76761E-05   -0.42327E-06 15848   0.890E-02    0.901E-03
DAV:  18    -0.715773025653E+02   -0.80626E-05   -0.11421E-06 13648   0.604E-02    0.424E-03
DAV:  19    -0.715773054972E+02   -0.29319E-05   -0.21276E-06 13672   0.305E-02    0.120E-03
DAV:  20    -0.715773047380E+02    0.75919E-06   -0.10629E-06 13720   0.345E-02
   1 F= -.71577305E+02 E0= -.71577305E+02  d E =-.400077E-18  mag=     8.0000
  in kB      86.61058    87.32728    87.00916     0.00000     0.00000     0.34876
  external pressure =       86.98 kB  Pullay stress =        0.00 kB

MnF4 at 10 GPa, as DFT relaxed it:
Fdd2; a 8.425, b 8.958, c 5.121, α 90.0, β 90.0, γ 90.0
Mn 8a 0.000 0.000 0.644
F 16b 0.621 0.417 0.867
F 16b 0.130 0.163 0.622
Mn has 6 F at 1.70–1.89 Å.

VASP's OSZICAR for MnF4 at 10 GPa, and the stress from its OUTCAR, to which the script adds a correction for the finite basis (the Pulay stress):
       N       E                     dE             d eps       ncg     rms          rms(c)
DAV:   1     0.173313746067E+04    0.17331E+04   -0.53035E+04 20856   0.268E+03
DAV:   2     0.116864638798E+03   -0.16163E+04   -0.15123E+04 19212   0.126E+03
DAV:   3    -0.122710675609E+03   -0.23958E+03   -0.22115E+03 25066   0.482E+02
DAV:   4    -0.135852349934E+03   -0.13142E+02   -0.12913E+02 25328   0.137E+02
DAV:   5    -0.136253571918E+03   -0.40122E+00   -0.39703E+00 23136   0.191E+01
DAV:   6    -0.136280271563E+03   -0.26700E-01   -0.26566E-01 24936   0.552E+00    0.307E+01
DAV:   7    -0.839975043342E+02    0.52283E+02   -0.31755E+01 22448   0.137E+02    0.147E+01
DAV:   8    -0.815453670538E+02    0.24521E+01   -0.22686E+01 24160   0.144E+02    0.138E+01
DAV:   9    -0.806605446931E+02    0.88482E+00   -0.53594E+00 22584   0.131E+02    0.539E+00
DAV:  10    -0.802981563783E+02    0.36239E+00   -0.74830E-01 24904   0.219E+01    0.292E+00
DAV:  11    -0.803833662629E+02   -0.85210E-01   -0.42928E-01 23768   0.205E+01    0.263E+00
DAV:  12    -0.803415542254E+02    0.41812E-01   -0.13299E-01 23464   0.165E+01    0.666E-01
DAV:  13    -0.803391012130E+02    0.24530E-02   -0.34398E-02 24784   0.497E+00    0.299E-01
DAV:  14    -0.803405647894E+02   -0.14636E-02   -0.21056E-03 24732   0.675E-01    0.295E-01
DAV:  15    -0.803401512821E+02    0.41351E-03   -0.12331E-03 22792   0.906E-01    0.138E-01
DAV:  16    -0.803399037220E+02    0.24756E-03   -0.50304E-04 24432   0.104E+00    0.165E-02
DAV:  17    -0.803399221764E+02   -0.18454E-04   -0.93277E-05 24280   0.160E-01    0.270E-02
DAV:  18    -0.803399138460E+02    0.83304E-05   -0.48102E-06 10432   0.129E-01    0.108E-02
DAV:  19    -0.803399127648E+02    0.10812E-05   -0.96661E-06 12424   0.782E-02
   1 F= -.80339913E+02 E0= -.80339913E+02  d E =-.124208E-17  mag=     6.0000
  in kB      87.84541    88.28104    87.57504    -0.00000    -0.00000     0.00000
  external pressure =       87.90 kB  Pullay stress =        0.00 kB

TiF4 at 10 GPa, as DFT relaxed it:
P212121; a 4.555, b 5.231, c 8.595, α 90.0, β 90.0, γ 90.0
Ti 4a 0.206 0.913 0.373
F 4a 0.510 0.871 0.745
F 4a 0.848 0.860 0.499
F 4a 0.161 0.863 0.003
F 4a 0.995 0.123 0.749
Ti has 6 F at 1.73–2.01 Å.

VASP's OSZICAR for TiF4 at 10 GPa, and the stress from its OUTCAR, to which the script adds a correction for the finite basis (the Pulay stress):
       N       E                     dE             d eps       ncg     rms          rms(c)
DAV:   1    -0.179049692110E+03   -0.17905E+03   -0.37036E+00  7336   0.469E+01    0.840E+00
DAV:   2    -0.177082471845E+03    0.19672E+01   -0.33774E+00  7312   0.376E+01    0.305E+00
DAV:   3    -0.176994617119E+03    0.87855E-01   -0.34621E-01  7392   0.982E+00    0.971E-01
DAV:   4    -0.176991593273E+03    0.30238E-02   -0.19861E-01  7272   0.433E+00    0.616E-01
DAV:   5    -0.176983931399E+03    0.76619E-02   -0.44292E-02  7008   0.247E+00    0.218E-01
DAV:   6    -0.176984286745E+03   -0.35535E-03   -0.25379E-03  7584   0.476E-01    0.143E-01
DAV:   7    -0.176983876869E+03    0.40988E-03   -0.13856E-03  5824   0.399E-01    0.168E-02
DAV:   8    -0.176983906496E+03   -0.29628E-04   -0.34495E-04  6904   0.153E-01    0.191E-02
DAV:   9    -0.176983908122E+03   -0.16258E-05   -0.56833E-06  2832   0.334E-02
   1 F= -.17698391E+03 E0= -.17698391E+03  d E =-.651812E-13
  in kB      90.65679    90.74741    90.81050     0.00000     0.00000     0.00000
  external pressure =       90.74 kB  Pullay stress =        0.00 kB

ZrF4 at 10 GPa, as DFT relaxed it:
P-421c; a 4.554, b 4.554, c 4.835, α 90.0, β 90.0, γ 90.0
Zr 2b 0.000 0.000 0.500
F 8e 0.163 0.742 0.164
Zr has 8 F at 2.05–2.14 Å.

VASP's OSZICAR for ZrF4 at 10 GPa, and the stress from its OUTCAR, to which the script adds a correction for the finite basis (the Pulay stress):
       N       E                     dE             d eps       ncg     rms          rms(c)
DAV:   1    -0.111563710298E+03   -0.11156E+03   -0.29165E+00  2992   0.126E+01    0.229E+00
DAV:   2    -0.111406912099E+03    0.15680E+00   -0.31039E-01  4016   0.660E+00    0.759E-01
DAV:   3    -0.111397924330E+03    0.89878E-02   -0.45893E-02  3168   0.118E+00    0.395E-01
DAV:   4    -0.111397220407E+03    0.70392E-03   -0.12191E-02  3760   0.104E+00    0.112E-01
DAV:   5    -0.111397200014E+03    0.20393E-04   -0.21570E-03  3744   0.452E-01    0.100E-01
DAV:   6    -0.111397032860E+03    0.16715E-03   -0.47784E-04  3744   0.265E-01    0.101E-02
DAV:   7    -0.111397031233E+03    0.16271E-05   -0.27569E-05  3408   0.352E-02
   1 F= -.11139703E+03 E0= -.11139703E+03  d E =-.296068E-50
  in kB      91.33642    91.33642    92.00029     0.00000     0.00000     0.00000
  external pressure =       91.56 kB  Pullay stress =        0.00 kB
